# A search for the first reaction for F1-1: Cs3K4Hg9Au2Cl27

Its self-consistent runs, the preliminary ones and those for corrections included. Energies and band edges depend on the cutoff and k-points, and different programs and functionals share no zero
| Program | Functional | Cutoff (eV) | Cell | Å³/atom | k-points | Energy (eV) | Pressure (GPa) | Largest force (eV/Å) |
| --- | --- | --- | --- | --- | --- | --- | --- | --- |
| VASP | r2scan+rvv10 (spin) | 500 | Cs2Au2Cl6 | 30.196 | 5 | −198.73638 |  | 0.2678 |
| VASP | r2scan+rvv10 | 600 | Cs2Au2Cl6 | 29.588 | 5 | −198.77891 | 0.004 | 0.0011 |
| VASP | r2scan+rvv10 | 600 | Cs2Au2Cl6 | 29.588 | 13 | −198.85734 | −0.043 | 0.1184 |
| VASP | r2scan+rvv10 | 600 | Cs2Au2Cl6 | 29.588 | 12 | −198.86231 | −0.046 | 0.1346 |
| VASP | r2scan+rvv10 (spin) | 500 | Cs9Hg9Cl27 | 33.381 | 3 | −895.74312 |  | 0.1173 |
| VASP | r2scan+rvv10 | 600 | Cs9Hg9Cl27 | 30.975 | 2 | −896.28238 | 0.043 | 0.0135 |
| VASP | r2scan+rvv10 | 600 | Cs9Hg9Cl27 | 30.975 | 6 | −896.29569 | 0.070 | 0.0196 |
| VASP | r2scan+rvv10 (spin) | 500 | Cs1Hg5Cl11 | 29.889 | 6 | −350.19690 |  | 0.0297 |
| VASP | r2scan+rvv10 | 600 | Cs1Hg5Cl11 | 27.801 | 6 | −350.36322 | 0.005 | 0.0137 |
| VASP | r2scan+rvv10 | 600 | Cs1Hg5Cl11 | 27.801 | 16 | −350.36467 | 0.059 | 0.0124 |
| VASP | r2scan+rvv10 (spin) | 500 | K4Hg4Cl12 | 27.496 | 6 | −324.95660 |  | 0.0364 |
| VASP | r2scan+rvv10 | 600 | K4Hg4Cl12 | 26.038 | 4 | −325.11151 | 0.029 | 0.0058 |
| VASP | r2scan+rvv10 | 600 | K4Hg4Cl12 | 26.038 | 16 | −325.11242 | 0.098 | 0.0093 |
| VASP | r2scan+rvv10 (spin) | 500 | F4 | 16.223 | 26 | −11.47967 |  | 0.2208 |
| VASP | r2scan+rvv10 | 600 | F4 | 12.840 | 18 | −11.53380 | 0.093 | 0.0359 |
| VASP | r2scan+rvv10 | 600 | F4 | 13.052 | 21 | −11.53625 | −0.015 | 0.0032 |
| VASP | r2scan+rvv10 | 600 | F4 | 13.052 | 105 | −11.53614 | −0.110 | 0.0033 |
| VASP | r2scan+rvv10 (spin) | 500 | Mg2F4 | 10.788 | 20 | −42.61829 |  | 0.0567 |
| VASP | r2scan+rvv10 | 600 | Mg2F4 | 10.663 | 16 | −42.62235 | −0.072 | 0.0026 |
| VASP | r2scan+rvv10 | 600 | Mg2F4 | 10.663 | 63 | −42.62247 | −0.071 | 0.0030 |
| VASP | r2scan+rvv10 (spin) | 500 | Mg2F4 | 10.794 | 15 | −42.63151 |  | 0.0286 |
| VASP | r2scan+rvv10 | 600 | Mg2F4 | 10.663 | 12 | −42.62252 | −0.068 | 0.0003 |
| VASP | r2scan+rvv10 | 600 | Mg2F4 | 10.663 | 42 | −42.62253 | −0.066 | 0.0005 |
| VASP | r2scan+rvv10 (spin) | 500 | Mg4F8 | 10.657 | 12 | −85.18951 |  | 0.0199 |
| VASP | r2scan+rvv10 | 600 | Mg4F8 | 10.514 | 12 | −85.16950 | −0.092 | 0.0021 |
| VASP | r2scan+rvv10 | 600 | Mg4F8 | 10.514 | 39 | −85.16970 | −0.090 | 0.0026 |
| VASP | r2scan+rvv10 (spin) | 500 | Cs2Mg2Cl6 | 28.671 | 6 | −118.33578 |  | 0.0036 |
| VASP | r2scan+rvv10 | 600 | Cs2Mg2Cl6 | 27.361 | 6 | −118.38051 | −0.010 | 0.0010 |
| VASP | r2scan+rvv10 | 600 | Cs2Mg2Cl6 | 27.361 | 15 | −118.38127 | 0.050 | 0.0000 |
| VASP | r2scan+rvv10 (spin) | 500 | K4Mg4Cl12 | 24.156 | 6 | −163.11835 |  | 0.0292 |
| VASP | r2scan+rvv10 | 600 | K4Mg4Cl12 | 23.287 | 5 | −163.19394 | 0.047 | 0.0053 |
| VASP | r2scan+rvv10 | 600 | K4Mg4Cl12 | 23.287 | 16 | −163.19506 | 0.106 | 0.0066 |
| VASP | r2scan+rvv10 (spin) | 500 | K1Mg1F3 | 12.656 | 10 | −38.78097 |  | 0.0000 |
| VASP | r2scan+rvv10 | 600 | K1Mg1F3 | 12.374 | 8 | −38.78333 | −0.049 | 0.0000 |
| VASP | r2scan+rvv10 | 600 | K1Mg1F3 | 12.374 | 28 | −38.78333 | −0.046 | 0.0000 |
| VASP | r2scan+rvv10 (spin) | 500 | Cs2Hg4Cl10 | 31.487 | 6 | −324.31768 |  | 0.0705 |
| VASP | r2scan+rvv10 | 600 | Cs2Hg4Cl10 | 29.067 | 4 | −324.54464 | 0.032 | 0.0276 |
| VASP | r2scan+rvv10 | 600 | Cs2Hg4Cl10 | 29.037 | 5 | −324.55696 | 0.005 | 0.0087 |
| VASP | r2scan+rvv10 | 600 | Cs2Hg4Cl10 | 29.037 | 18 | −324.56315 | 0.065 | 0.0083 |
| VASP | r2scan+rvv10 (spin) | 500 | K1Hg5Cl11 | 28.504 | 6 | −331.78528 |  | 0.0583 |
| VASP | r2scan+rvv10 | 600 | K1Hg5Cl11 | 26.726 | 6 | −331.93546 | 0.022 | 0.0054 |
| VASP | r2scan+rvv10 | 600 | K1Hg5Cl11 | 26.726 | 16 | −331.93671 | 0.098 | 0.0066 |
